# Inelastic neutron scattering: Ca2Hf3Se8S24, polymorph S6

The nominal charges in Ca2Hf3Se8S24 are Ca +2, Hf +4, Se +4 and S -2.

Inelastic neutron scattering of polymorph S6: peaks of a powder's coherent one-phonon spectrum at 20 K, from the learned potential's phonons, averaged over Q from 2 to 10 1/Å
A peak is a bin, 0.84 meV wide, that stands over three combined standard errors above the dip between it and any higher one. The search starts after the first bin that lies wholly above 0.1 THz, and at most the ten highest are listed.
| Energy (meV) | THz | S (fm² per meV and atom) | Standard error of S over ten batches of directions |
| --- | --- | --- | --- |
| 3.8 | 0.91 | 0.3466 | ±0.0045 |
| 5.5 | 1.32 | 0.1909 | ±0.0025 |
| 8.8 | 2.13 | 0.1295 | ±0.0009 |
| 10.5 | 2.54 | 0.0982 | ±0.0017 |
| 12.2 | 2.95 | 0.0780 | ±0.0012 |
| 14.7 | 3.56 | 0.0593 | ±0.0008 |
| 19.7 | 4.78 | 0.0339 | ±0.0005 |
| 21.4 | 5.18 | 0.0226 | ±0.0004 |
| 30.7 | 7.42 | 0.0348 | ±0.0004 |
| 34.0 | 8.23 | 0.0397 | ±0.0005 |

Limits and warnings
The bars cover the sampling alone. Incoherent scattering, absorption, scattering by several phonons and the modes' widths are left out, as is which Q and E an instrument can reach.
For Se in S6 47% of the rms force isn't harmonic at 600 K, so that element's motion is rough from there.
No separate long-range electric term is added to the phonons, so the splitting of longitudinal from transverse optical modes is missing at Γ and rough near it.

Wall time and hardware
The phonons, the pair distributions and the neutron spectra together, in the learned potential, for S6 (37 atoms in the cell): 40 s on one H100 and 20 CPU cores, both shared with up to five other calculations.
